# A set of vacancies for S1: Ba3Ta4Ga13

Its self-consistent runs, the preliminary ones and those for corrections included. Energies and band edges depend on the cutoff and k-points, and different programs and functionals share no zero
| Program | Functional | Cutoff (eV) | Cell | Å³/atom | k-points | Energy (eV) | Pressure (GPa) | Largest force (eV/Å) |
| --- | --- | --- | --- | --- | --- | --- | --- | --- |
| Our DFT code | r2scan+rvv10 | 500 | Ba3Ta4Ga13 | 20.967 | 10 | −106917.93417 | −0.142 | 0.1569 |
| Our DFT code | r2scan+rvv10 | 500 | Ba3Ta4Ga13 | 20.936 | 33 | −106917.96432 | −0.005 | 0.0017 |
| Our DFT code | r2scan+rvv10 | 500 | Ba3Ta4Ga13 | 20.936 | 55 | −106917.97296 | −0.014 | 0.0309 |
| Our DFT code | r2scan+rvv10 | 500 | Ba11Ta16Ga52 | 21.201 | 7 | −421707.52501 | −0.171 | 0.0096 |
| Our DFT code | r2scan+rvv10 (spin) | 500 | Ba11Ta16Ga52 | 21.201 | 7 | −421707.52501 | −0.171 | 0.0096 |
| Our DFT code | r2scan+rvv10 | 500 | Ba11Ta16Ga52 | 21.201 | 7 | −421707.24709 | −0.342 | 0.0168 |
| Our DFT code | r2scan+rvv10 (spin) | 500 | Ba11Ta16Ga52 | 21.201 | 7 | −421707.24709 | −0.342 | 0.0168 |
| Our DFT code | r2scan+rvv10 | 500 | Ba11Ta16Ga52 | 21.201 | 7 | −421706.92768 | −0.507 | 0.0186 |
| Our DFT code | r2scan+rvv10 (spin) | 500 | Ba11Ta16Ga52 | 21.201 | 7 | −421706.92768 | −0.507 | 0.0186 |
| Our DFT code | r2scan+rvv10 | 500 | Ba3Ta4Ga13 | 20.936 | 82 | −106917.96738 | −0.005 | 0.0269 |
| Our DFT code | r2scan+rvv10 | 500 | Ba3Ta4Ga13 | 20.936 | 33 | −106917.96333 |  |  |
| Our DFT code | r2scan+rvv10 | 500 | Ba3Ta4Ga13 | 20.936 | 23 | −106917.98316 | −0.008 | 0.0341 |
| Our DFT code | r2scan+rvv10 | 500 | Ba11Ta16Ga52 | 21.201 | 24 | −421707.52055 | −0.175 | 0.0293 |
| Our DFT code | r2scan+rvv10 | 500 | Ba12Ta16Ga52 | 20.936 | 7 | −427671.94369 | 0.018 | 0.0064 |
| Our DFT code | r2scan+rvv10 | 500 | Ba12Ta16Ga52 | 20.936 | 24 | −427671.89106 | 0.022 | 0.0296 |
| Our DFT code | r2scan+rvv10 | 500 | Ba12Ta15Ga52 | 21.201 | 7 | −417728.55711 | −0.049 | 0.0176 |
| Our DFT code | r2scan+rvv10 (spin) | 500 | Ba12Ta15Ga52 | 21.201 | 7 | −417728.55711 | −0.049 | 0.0176 |
| Our DFT code | r2scan+rvv10 | 500 | Ba12Ta15Ga52 | 21.201 | 7 | −417728.22567 | −0.225 | 0.0120 |
| Our DFT code | r2scan+rvv10 (spin) | 500 | Ba12Ta15Ga52 | 21.201 | 7 | −417728.22567 | −0.225 | 0.0120 |
| Our DFT code | r2scan+rvv10 | 500 | Ba12Ta15Ga52 | 21.201 | 10 | −417728.42174 | −0.186 | 0.0114 |
| Our DFT code | r2scan+rvv10 (spin) | 500 | Ba12Ta15Ga52 | 21.201 | 10 | −417728.42174 | −0.186 | 0.0114 |
| Our DFT code | r2scan+rvv10 | 500 | Ba12Ta15Ga52 | 21.201 | 24 | −417728.52233 | −0.049 | 0.0293 |
| Our DFT code | r2scan+rvv10 | 500 | Ba12Ta15Ga52 | 21.201 | 50 | −417728.41485 | −0.184 | 0.0260 |
| Our DFT code | r2scan+rvv10 | 500 | Ba12Ta16Ga52 | 20.936 | 7 | −427671.94331 | 0.025 | 0.0175 |
| Our DFT code | r2scan+rvv10 | 500 | Ba12Ta16Ga52 | 20.936 | 24 | −427671.89158 | 0.029 | 0.0296 |
| Our DFT code | r2scan+rvv10 | 500 | Ba12Ta16Ga51 | 21.201 | 7 | −423882.03186 | −0.554 | 0.0036 |
| Our DFT code | r2scan+rvv10 (spin) | 500 | Ba12Ta16Ga51 | 21.201 | 7 | −423882.03186 | −0.554 | 0.0036 |
| Our DFT code | r2scan+rvv10 | 500 | Ba12Ta16Ga51 | 21.201 | 7 | −423881.80257 | −0.223 | 0.0070 |
| Our DFT code | r2scan+rvv10 (spin) | 500 | Ba12Ta16Ga51 | 21.201 | 7 | −423881.80257 | −0.223 | 0.0069 |
| Our DFT code | r2scan+rvv10 | 500 | Ba12Ta16Ga51 | 21.201 | 7 | −423881.66310 | −0.270 | 0.0084 |
| Our DFT code | r2scan+rvv10 (spin) | 500 | Ba12Ta16Ga51 | 21.201 | 7 | −423881.66310 | −0.270 | 0.0084 |
| Our DFT code | r2scan+rvv10 | 500 | Ba12Ta16Ga51 | 21.201 | 24 | −423882.01833 | −0.554 | 0.0260 |
| Our DFT code | r2scan+rvv10 | 500 | Ba12Ta16Ga52 | 20.936 | 7 | −427671.94369 | 0.015 | 0.0117 |
| Our DFT code | r2scan+rvv10 | 500 | Ba12Ta16Ga52 | 20.936 | 24 | −427671.89110 | 0.019 | 0.0278 |
